# Phonons of Se in DFT: TiMn2Se4O2

Calculated with VASP (r²SCAN+rVV10) and phonopy.

## The displacements

| Run | Atom | Displacement (Å) | Energy above the undisplaced cell (meV) | Restoring force over displacement (eV/Å²) | Electronic steps |
| --- | --- | --- | --- | --- | --- |
| 1 | Se 1 | 0.0000 0.0000 −0.0200 | 1.59 | 7.941 | 8 |
| 2 | Se 1 | −0.0189 −0.0065 0.0000 | 1.41 | 6.159 | 8 |
| 3 | Se 1 | 0.0038 0.0196 0.0000 | 1.26 | 7.320 | 8 |
| 4 | Se 1 | 0.0000 0.0000 0.0200 | 1.59 | 7.939 | 8 |
| 5 | Se 1 | 0.0189 0.0065 0.0000 | 1.03 | 6.021 | 8 |
| 6 | Se 1 | −0.0038 −0.0196 0.0000 | 1.72 | 7.596 | 8 |

## The run that the report quotes

```
DAV:   2    -0.594941000309E+03   -0.19126E-01   -0.16257E-01  3160   0.846E-01    0.780E-01
DAV:   3    -0.594942468151E+03   -0.14678E-02   -0.36567E-02  3224   0.491E-01    0.125E-01
DAV:   4    -0.594941948487E+03    0.51966E-03   -0.63962E-03  3104   0.172E-01    0.700E-02
DAV:   5    -0.594942029180E+03   -0.80693E-04   -0.50347E-04  3488   0.501E-02    0.177E-02
DAV:   6    -0.594942031244E+03   -0.20635E-05   -0.33265E-05  3160   0.128E-02    0.978E-03
DAV:   7    -0.594942023614E+03    0.76299E-05   -0.66726E-06  2848   0.610E-03    0.142E-03
DAV:   8    -0.594942023949E+03   -0.33581E-06   -0.77664E-07  1768   0.214E-03
   1 F= -.59494202E+03 E0= -.59494202E+03  d E =-.108115E-11
```

```
  FREE ENERGIE OF THE ION-ELECTRON SYSTEM (eV)
  ---------------------------------------------------
  free  energy   TOTEN  =      -594.94202395 eV

  energy  without entropy=     -594.94202395  energy(sigma->0) =     -594.94202395
 POSITION                                       TOTAL-FORCE (eV/Angst)
 -----------------------------------------------------------------------------------
    -10.27149     -2.87888     -7.57218         0.033135     -0.000510      0.158823
     -3.81446      8.30502     -7.55218         0.006827      0.010668      0.001160
      0.49022      8.30502     -7.55218         0.007212      0.009768      0.001758
     -5.96680      4.57705     -7.55218         0.005212      0.011110      0.000747
     -1.66212      4.57705     -7.55218         0.005981      0.009556      0.000703
     -8.11914      0.84909     -7.55218         0.007351      0.009347      0.001780
     -3.81446      0.84909     -7.55218         0.005142      0.010559      0.001134
    -10.27149     -2.87888     -2.51739         0.006846      0.009719      0.007702
     -3.81446      8.30502     -2.51739         0.006642      0.010060     -0.000208
      0.49022      8.30502     -2.51739         0.007298      0.009575     -0.000281
     -5.96680      4.57705     -2.51739         0.007584      0.010043     -0.000471
     -1.66212      4.57705     -2.51739         0.006413      0.009575     -0.000489
     -8.11914      0.84909     -2.51739         0.006308      0.010210     -0.000259
     -3.81446      0.84909     -2.51739         0.007193      0.009327     -0.000207
     -5.28513      7.45593     -9.23045        -0.009079      0.000035     -0.004127
     -0.98044      7.45593     -9.23045        -0.013323     -0.000264     -0.000382
     -7.43747      3.72796     -9.23045        -0.011628      0.001710      0.000219
     -3.13279      3.72796     -9.23045        -0.011895      0.000786      0.000589
     -9.58981     -0.00000     -9.23045        -0.011284      0.005277     -0.003882
     -5.28513     -0.00000     -9.23045        -0.011797      0.000651     -0.000287
     -0.98044      0.00000     -9.23045        -0.057602     -0.017104     -0.049661
     -5.28513      7.45593     -4.19566        -0.013237      0.000254     -0.000818
     -0.98044      7.45593     -4.19566        -0.012136      0.000298     -0.000026
     -7.43747      3.72796     -4.19566        -0.012203      0.003685     -0.001029
     -3.13279      3.72796     -4.19566        -0.009295     -0.000585     -0.000827
     -9.58981     -0.00000     -4.19566        -0.011888      0.000026     -0.000834
     -5.28513     -0.00000     -4.19566        -0.012221      0.000845     -0.000296
     -0.98044      0.00000     -4.19566         0.003676     -0.000043     -0.026572
     -1.66212      2.87888     -5.87392         0.007064     -0.012620     -0.003810
     -8.11914     -0.84909     -5.87392         0.002170     -0.013520     -0.004022
     -3.81446     -0.84909     -5.87392         0.005175     -0.010628      0.000560
     -8.11915      6.60684     -5.87392        -0.001619      0.032940     -0.045383
     -3.81446      6.60684     -5.87392         0.005248     -0.010376      0.000184
      0.49022      6.60684     -5.87392         0.005372     -0.009695     -0.000209
     -5.96680      2.87888     -5.87392         0.005215     -0.011283     -0.000349
     -1.66212      2.87888     -0.83913         0.005074     -0.009348     -0.000806
     -8.11914     -0.84909     -0.83913         0.006691     -0.010446     -0.000761
     -3.81446     -0.84909     -0.83913         0.002712     -0.011814     -0.000887
     -8.11915      6.60684     -0.83913         0.013777     -0.024349     -0.027151
     -3.81446      6.60684     -0.83913         0.007185     -0.012022     -0.001073
      0.49022      6.60684     -0.83913         0.005517     -0.010813     -0.000239
     -5.96680      2.87888     -0.83913         0.005190     -0.010602     -0.000018
 -----------------------------------------------------------------------------------
    total drift:                                0.000025     -0.000006     -0.000073
```

## Frequencies at the wave vectors that the supercell holds, in THz

(0.143, −0.429, 0.000): 0.96 1.51 1.65 2.45 4.00 4.15 6.43 6.56 7.48

(−0.286, −0.143, 0.500): 1.21 1.81 2.16 2.67 3.78 3.89 5.78 6.83 7.12

(0.000, 0.000, 0.500): 1.94 1.95 1.95 2.73 3.92 3.92 5.89 6.95 6.95

Further known sources of error: a numerical error that none of the above covers.
